# A search for the first reaction for F1-1: SrNb5Pt3

Its self-consistent runs, the preliminary ones and those for corrections included. Energies and band edges depend on the cutoff and k-points, and different programs and functionals share no zero
| Program | Functional | Cutoff (eV) | Cell | Å³/atom | k-points | Energy (eV) | Pressure (GPa) | Largest force (eV/Å) |
| --- | --- | --- | --- | --- | --- | --- | --- | --- |
| VASP | r2scan+rvv10 (spin) | 500 | Nb6Pt2 | 17.284 | 6 | −261.27326 |  | 0.0000 |
| VASP | r2scan+rvv10 | 600 | Nb6Pt2 | 17.170 | 8 | −261.38094 | 0.097 | 0.0000 |
| VASP | r2scan+rvv10 (spin) | 500 | Nb6Pt2 | 17.170 | 19 | −261.22755 |  | 0.0000 |
| VASP | r2scan+rvv10 | 500 | Nb6Pt2 | 17.170 | 19 | −261.22755 |  | 0.0000 |
| VASP | r2scan+rvv10 | 600 | Nb6Pt2 | 17.170 | 28 | −261.33000 | 0.019 | 0.0000 |
| VASP | r2scan+rvv10 (spin) | 500 | Nb1Pt1 | 16.239 | 24 | −78.33427 |  | 0.0000 |
| VASP | r2scan+rvv10 | 600 | Nb1Pt1 | 16.021 | 72 | −78.41189 | 0.165 | 0.0000 |
| VASP | r2scan+rvv10 (spin) | 500 | Nb1Pt1 | 16.021 | 126 | −78.39079 |  | 0.0000 |
| VASP | r2scan+rvv10 | 500 | Nb1Pt1 | 16.021 | 126 | −78.39079 |  | 0.0000 |
| VASP | r2scan+rvv10 | 600 | Nb1Pt1 | 16.021 | 312 | −78.41204 | 0.309 | 0.0000 |
| VASP | r2scan+rvv10 (spin) | 500 | Sr9Pt6 | 29.553 | 4 | −493.88425 |  | 0.1117 |
| VASP | r2scan+rvv10 | 600 | Sr9Pt6 | 29.251 | 6 | −494.07357 | −0.004 | 0.0095 |
| VASP | r2scan+rvv10 (spin) | 500 | Sr9Pt6 | 29.251 | 14 | −494.00170 |  | 0.0333 |
| VASP | r2scan+rvv10 | 500 | Sr9Pt6 | 29.251 | 14 | −494.00170 |  | 0.0327 |
| VASP | r2scan+rvv10 | 600 | Sr9Pt6 | 29.251 | 23 | −494.04444 | −0.077 | 0.0365 |
| VASP | r2scan+rvv10 | 600 | O1H2 | 650.000 | 1 | −15.06425 | −0.002 | 0.0013 |
| VASP | r2scan+rvv10 | 600 | O1H2 | 650.000 | 1 | −15.06426 | −0.002 | 0.0012 |
| VASP | r2scan+rvv10 (spin) | 500 | H24O12 | 7.553 | 6 | −189.25167 |  | 0.1471 |
| VASP | r2scan+rvv10 | 600 | H24O12 | 7.623 | 6 | −189.36414 | 0.038 | 0.0126 |
| VASP | r2scan+rvv10 | 600 | H24O12 | 7.623 | 16 | −189.36403 | −0.232 | 0.0126 |
| VASP | r2scan+rvv10 (spin) | 500 | H24O12 | 7.799 | 6 | −189.14530 |  | 0.1302 |
| VASP | r2scan+rvv10 | 600 | H24O12 | 7.701 | 6 | −189.29033 | 0.054 | 0.0072 |
| VASP | r2scan+rvv10 | 600 | H24O12 | 7.701 | 18 | −189.29000 | −0.189 | 0.0077 |
| VASP | r2scan+rvv10 (spin) | 500 | H8O4 | 6.227 | 12 | −63.04217 |  | 0.1829 |
| VASP | r2scan+rvv10 | 600 | H8O4 | 6.064 | 12 | −63.09340 | 0.126 | 0.0226 |
| VASP | r2scan+rvv10 | 600 | H8O4 | 6.064 | 40 | −63.09294 | −0.169 | 0.0225 |
| VASP | r2scan+rvv10 (spin) | 500 | Sr4H8 | 14.880 | 12 | −113.68994 |  | 0.0413 |
| VASP | r2scan+rvv10 | 600 | Sr4H8 | 14.653 | 10 | −113.72407 | −0.007 | 0.0035 |
| VASP | r2scan+rvv10 | 600 | Sr4H8 | 14.653 | 28 | −113.72440 | −0.083 | 0.0036 |
| VASP | r2scan+rvv10 (spin) | 500 | Sr1O1 | 17.213 | 10 | −31.40362 |  | 0.0000 |
| VASP | r2scan+rvv10 | 600 | Sr1O1 | 16.991 | 10 | −31.40399 | 0.029 | 0.0000 |
| VASP | r2scan+rvv10 | 600 | Sr1O1 | 16.991 | 29 | −31.40436 | 0.030 | 0.0000 |
| VASP | r2scan+rvv10 (spin) | 500 | Nb20Pt10 | 17.043 | 6 | −1045.01564 |  | 0.1925 |
| VASP | r2scan+rvv10 | 600 | Nb20Pt10 | 16.871 | 8 | −1045.37126 | −0.034 | 0.0047 |
| VASP | r2scan+rvv10 (spin) | 500 | Nb20Pt10 | 16.871 | 12 | −1044.99186 |  | 0.0403 |
| VASP | r2scan+rvv10 | 500 | Nb20Pt10 | 16.871 | 12 | −1044.99196 |  | 0.0407 |
| VASP | r2scan+rvv10 | 600 | Nb20Pt10 | 16.871 | 18 | −1045.25847 | 0.081 | 0.0257 |
| VASP | r2scan+rvv10 (spin) | 500 | Sr2Pt2 | 27.781 | 12 | −144.58186 |  | 0.0000 |
| VASP | r2scan+rvv10 | 600 | Sr2Pt2 | 27.091 | 15 | −144.62365 | 0.020 | 0.0000 |
| VASP | r2scan+rvv10 (spin) | 500 | Sr2Pt2 | 27.091 | 32 | −144.64030 |  | 0.0000 |
| VASP | r2scan+rvv10 | 500 | Sr2Pt2 | 27.091 | 32 | −144.64031 |  | 0.0000 |
| VASP | r2scan+rvv10 | 600 | Sr2Pt2 | 27.091 | 96 | −144.65032 | −0.234 | 0.0000 |
| VASP | r2scan+rvv10 | 600 | Sr2Pt2 | 27.122 | 96 | −144.66160 | 0.014 | 0.0000 |
